# A set of vacancies for S19: Os5Pd3

Its self-consistent runs, the preliminary ones and those for corrections included. Energies and band edges depend on the cutoff and k-points, and different programs and functionals share no zero
| Program | Functional | Cutoff (eV) | Cell | Å³/atom | k-points | Energy (eV) | Pressure (GPa) | Largest force (eV/Å) |
| --- | --- | --- | --- | --- | --- | --- | --- | --- |
| Our DFT code | r2scan+rvv10 | 500 | Os5Pd3 | 14.242 | 24 | −77926.07083 | −0.943 | 0.0304 |
| Our DFT code | r2scan+rvv10 | 500 | Os5Pd3 | 14.198 | 48 | −77926.06468 | 0.004 | 0.0018 |
| Our DFT code | r2scan+rvv10 | 500 | Os5Pd3 | 14.198 | 74 | −77926.06118 | 0.049 | 0.0332 |
| Our DFT code | r2scan+rvv10 | 500 | Os59Pd36 | 14.347 | 6 | −923715.48680 | −1.085 | 0.0060 |
| Our DFT code | r2scan+rvv10 (spin) | 500 | Os59Pd36 | 14.347 | 6 | −923715.48680 | −1.085 | 0.0058 |
| Our DFT code | r2scan+rvv10 | 500 | Os59Pd36 | 14.347 | 6 | −923714.62831 | −1.091 | 0.0164 |
| Our DFT code | r2scan+rvv10 (spin) | 500 | Os59Pd36 | 14.347 | 6 | −923714.62831 | −1.091 | 0.0164 |
| Our DFT code | r2scan+rvv10 | 500 | Os59Pd36 | 14.347 | 6 | −923714.63111 | −0.967 | 0.0151 |
| Our DFT code | r2scan+rvv10 (spin) | 500 | Os59Pd36 | 14.347 | 6 | −923714.63111 | −0.967 | 0.0151 |
| Our DFT code | r2scan+rvv10 | 500 | Os5Pd3 | 14.198 | 147 | −77926.06259 | 0.068 | 0.0171 |
| Our DFT code | r2scan+rvv10 | 500 | Os5Pd3 | 14.198 | 48 | −77926.06468 |  |  |
| Our DFT code | r2scan+rvv10 | 500 | Os5Pd3 | 14.198 | 32 | −77926.05678 | 0.063 | 0.0435 |
| Our DFT code | r2scan+rvv10 | 500 | Os59Pd36 | 14.347 | 24 | −923715.55964 | −1.092 | 0.0386 |
| Our DFT code | r2scan+rvv10 | 500 | Os60Pd36 | 14.198 | 6 | −935112.68374 | 0.060 | 0.0055 |
| Our DFT code | r2scan+rvv10 | 500 | Os60Pd35 | 14.347 | 6 | −928127.02066 | −0.930 | 0.0026 |
| Our DFT code | r2scan+rvv10 (spin) | 500 | Os60Pd35 | 14.347 | 6 | −928127.02066 | −0.930 | 0.0025 |
| Our DFT code | r2scan+rvv10 | 500 | Os60Pd35 | 14.347 | 6 | −928127.01015 | −1.018 | 0.0034 |
| Our DFT code | r2scan+rvv10 (spin) | 500 | Os60Pd35 | 14.347 | 6 | −928127.01015 | −1.018 | 0.0033 |
| Our DFT code | r2scan+rvv10 | 500 | Os60Pd35 | 14.347 | 21 | −928127.09965 | −0.920 | 0.0355 |
| Our DFT code | r2scan+rvv10 | 500 | Os60Pd35 | 14.347 | 24 | −928127.06245 | −1.011 | 0.0411 |
| Our DFT code | r2scan+rvv10 | 500 | Os60Pd36 | 14.198 | 8 | −935112.68371 | 0.064 | 0.0035 |
